# A search for the first reaction for S8: In4TeCl16

Its self-consistent runs, the preliminary ones and those for corrections included. Energies and band edges depend on the cutoff and k-points, and different programs and functionals share no zero
| Program | Functional | Cutoff (eV) | Cell | Å³/atom | k-points | Energy (eV) | Pressure (GPa) | Largest force (eV/Å) |
| --- | --- | --- | --- | --- | --- | --- | --- | --- |
| VASP | r2scan+rvv10 (spin) | 500 | In2Cl6 | 28.165 | 10 | −90.39908 |  | 0.0186 |
| VASP | r2scan+rvv10 | 600 | In2Cl6 | 26.297 | 7 | −90.45019 | −0.010 | 0.0026 |
| VASP | r2scan+rvv10 | 600 | In2Cl6 | 26.297 | 33 | −90.45183 | 0.076 | 0.0034 |
| VASP | r2scan+rvv10 (spin) | 500 | Te8Cl32 | 33.565 | 4 | −416.43815 |  | 0.1289 |
| VASP | r2scan+rvv10 | 600 | Te8Cl32 | 29.219 | 2 | −417.06183 | −0.003 | 0.0088 |
| VASP | r2scan+rvv10 | 600 | Te8Cl32 | 29.219 | 8 | −417.07422 | 0.060 | 0.0093 |
| VASP | r2scan+rvv10 (spin) | 500 | H2Cl2 | 20.032 | 18 | −20.77009 |  | 0.0315 |
| VASP | r2scan+rvv10 | 600 | H2Cl2 | 17.994 | 12 | −20.79738 | 0.004 | 0.0020 |
| VASP | r2scan+rvv10 | 600 | H2Cl2 | 17.994 | 62 | −20.79758 | 0.026 | 0.0016 |
| VASP | r2scan+rvv10 (spin) | 500 | Te12Cl8 | 33.169 | 6 | −356.91518 |  | 0.1134 |
| VASP | r2scan+rvv10 | 600 | Te12Cl8 | 30.957 | 4 | −357.20113 | −0.019 | 0.0078 |
| VASP | r2scan+rvv10 | 600 | Te12Cl8 | 30.957 | 14 | −357.11769 | 0.073 | 0.0641 |
| VASP | r2scan+rvv10 | 600 | Cl1H1 | 975.000 | 1 | −10.09776 | −0.000 | 0.0006 |
| VASP | r2scan+rvv10 | 600 | Cl1H1 | 975.000 | 1 | −10.09773 | −0.000 | 0.0006 |
